# Powder patterns and thermal motion: LuTa3SeBr22, polymorph S6

DFT here is VASP in r²SCAN+rVV10.

The nominal charges in LuTa3SeBr22 are Lu +3, Ta +5, Se +4 and Br -1.

Conventional cell of polymorph S6 at 300 K, from DFT's static cell and the learned potential's expansion by zero-point and thermal motion together
| Space group | a (Å) | b | c | α (°) | β | γ |
| --- | --- | --- | --- | --- | --- | --- |
| P1 | 6.662 | 6.706 | 20.282 | 88.8 | 83.6 | 79.2 |

Its highest X-ray peaks from 2θ = 3.1° to 70°, simulated for a wavelength of 1.5406 Å and lines 0.12° wide, each given by the reflection that adds the most at its top, and how far the learned potential's own cell would shift that
| h k l | d (Å) | 2θ (°) | Peak's height (highest = 100) | Shift in 2θ (°) |
| --- | --- | --- | --- | --- |
| 0 1 −1 | 6.262 | 14.13 | 100 | 0.17 |
| 0 2 −2 | 3.131 | 28.49 | 45 | 0.34 |
| 1 2 4 | 2.761 | 32.40 | 90 | 0.39 |
| 1 1 −6 | 2.705 | 33.09 | 84 | 0.26 |
| 2 −1 2 | 2.692 | 33.26 | 86 | 0.38 |
| 0 1 10 | 1.927 | 47.11 | 40 | 0.38 |

Mean square displacements in S6 at 300 K, in the learned potential (Å²)
| Se | Br | Lu | Ta |
| --- | --- | --- | --- |
| 0.0182 | 0.0299 | 0.0215 | 0.0197 |

Limits and warnings
Texture, absorption, anomalous scattering and diffuse scattering are left out.
With the force constants interpolated between the supercell's own wave vectors, S6 has imaginary modes down to 0.15i THz, which are left out of any sum that meets them. At q = (0, 1/8, −1/8) in the conventional cell's reciprocal axes, interpolation gives 0.15i THz, and a supercell that holds that wave vector gives 0.18 THz. So that mode is an artefact of the interpolation.
No separate long-range electric term is added to the phonons, so the splitting of longitudinal from transverse optical modes is missing at Γ and rough near it.
